# Self-consistent phonons for S8: PoPtO3

Its self-consistent runs, the preliminary ones and those for corrections included. Energies and band edges depend on the cutoff and k-points, and different programs and functionals share no zero. A gap that is reported also takes in k-points off these meshes. More runs aren't shown, and the results use them
| Program | Functional | Cutoff (eV) | Cell | Å³/atom | k-points | Energy (eV) | Band edges on its mesh (eV) | Pressure (GPa) | Largest force (eV/Å) |
| --- | --- | --- | --- | --- | --- | --- | --- | --- | --- |
| Our DFT code | r2scan+rvv10 | 500 | Pt4Po4O12 | 13.744 | 14 | −124547.79348 | 13.0624 14.2525 | −0.462 | 0.0559 |
| Our DFT code | r2scan+rvv10 | 500 | Pt8Po8O24 | 14.083 | 8 | −249089.75689 | 12.7426 13.7401 | −0.818 | 5.5704 |
| Our DFT code | r2scan+rvv10 | 500 | Pt8Po8O24 | 14.083 | 8 | −249091.21398 | 12.7941 13.8274 | −0.002 | 5.4983 |
| Our DFT code | r2scan+rvv10 | 500 | Pt8Po8O24 | 14.083 | 8 | −249090.53353 | 12.6197 13.7305 | −2.450 | 3.7034 |
| Our DFT code | r2scan+rvv10 | 500 | Pt8Po8O24 | 14.083 | 8 | −249091.27262 | 12.6774 13.9023 | −1.006 | 5.9061 |
| Our DFT code | r2scan+rvv10 | 500 | Pt8Po8O24 | 14.083 | 8 | −249091.18101 | 12.7815 13.9308 | 2.582 | 4.0591 |
| Our DFT code | r2scan+rvv10 | 500 | Pt8Po8O24 | 14.083 | 8 | −249089.72743 | 12.7730 13.9011 | 1.883 | 10.0184 |
| Our DFT code | r2scan+rvv10 | 500 | Pt8Po8O24 | 14.083 | 8 | −249090.80103 | 12.7521 13.8116 | −1.702 | 4.8514 |
| Our DFT code | r2scan+rvv10 | 500 | Pt8Po8O24 | 14.083 | 8 | −249090.88748 | 12.6316 13.8029 | −0.439 | 4.0619 |
| Our DFT code | r2scan+rvv10 | 500 | Pt8Po8O24 | 14.083 | 8 | −249090.65226 | 12.7276 13.3968 | −3.346 | 4.2209 |
| Our DFT code | r2scan+rvv10 | 500 | Pt8Po8O24 | 14.083 | 8 | −249091.04662 | 12.7133 13.6948 | −1.984 | 3.7431 |
| Our DFT code | r2scan+rvv10 | 500 | Pt8Po8O24 | 14.083 | 8 | −249091.05279 | 12.6663 13.7406 | −1.799 | 3.9727 |
| Our DFT code | r2scan+rvv10 | 500 | Pt8Po8O24 | 14.083 | 8 | −249092.05874 | 12.8156 13.7774 | −2.569 | 3.3342 |
| Our DFT code | r2scan+rvv10 | 500 | Pt8Po8O24 | 14.083 | 8 | −249091.00958 | 12.5858 13.6728 | −2.302 | 4.7392 |
| Our DFT code | r2scan+rvv10 | 500 | Pt8Po8O24 | 14.083 | 8 | −249090.36259 | 12.7288 13.8008 | −1.756 | 3.0602 |
